# The study of a defect in HSE06 for S39: TaVCu18As3PO24

Its self-consistent runs, the preliminary ones and those for corrections included. Energies and band edges depend on the cutoff and k-points, and different programs and functionals share no zero. A gap that is reported also takes in k-points off these meshes
| Program | Functional | Cutoff (eV) | Cell | Å³/atom | k-points | Energy (eV) | Band edges on its mesh (eV) | Pressure (GPa) | Largest force (eV/Å) |
| --- | --- | --- | --- | --- | --- | --- | --- | --- | --- |
| Our DFT code | r2scan+rvv10 | 500 | Cu18Ta1V1As3P1O24 | 11.461 | 10 | −161178.63420 | 11.0910 11.6870 | −0.349 | 0.1338 |
| Our DFT code | r2scan+rvv10 | 500 | Cu18Ta1V1As3P1O24 | 11.444 | 19 | −161178.63816 | 11.1160 11.7247 | −0.000 | 0.0004 |
| Our DFT code | r2scan+rvv10 | 500 | Cu18Ta1V1As3P1O24 | 11.444 | 52 | −161178.63825 | 11.1160 11.7247 | −0.000 | 0.0004 |
| Our DFT code | r2scan+rvv10 | 500 | Cu18Ta1V1As3P1O24 | 11.444 | 42 | −161178.63826 | 11.1160 11.7247 | −0.001 | 0.0004 |
| Our DFT code | r2scan (the frozen core as stored) | 500 | Cu18Ta1V1As3P1O24 | 11.444 | 10 | −161212.05613 | 11.1333 11.7542 | 1.430 | 0.0847 |
| Our DFT code | r2scan (the frozen core as stored) | 500 | Cu18Ta1V1As3P1O24 | 11.444 | 42 | −161212.05637 | 11.1333 11.7542 | 1.431 | 0.0847 |
| Our DFT code | r2scan (the frozen core as stored) | 500 | Cu18Ta1V1As3P1O24 | 11.444 | 42 | −161212.05637 | 11.1333 11.7542 |  |  |
| Our DFT code | hse06 (the frozen core as stored) | 500 | Cu18Ta1V1As3P1O24 | 11.444 | 6 | −161008.42787 | 10.2608 11.9248 |  |  |
| Our DFT code | r2scan (the frozen core as stored) | 500 | Cu18Ta1V1As3P1O24 | 11.444 | 19 | −161212.05627 | 11.1333 11.7542 | 1.431 | 0.0848 |
| VASP | r2scan | 420 | Cu18Ta1V1As3P1O24 | 11.444 | 19 | −506.56841 |  | −0.028 | 0.2854 |
| VASP | r2scan+rvv10 | 420 | Cu18Ta1V1As3P1O24 | 11.444 | 19 | −495.78590 |  | −1.380 | 0.3249 |
| Our DFT code | r2scan | 500 | Cu18Ta1V1As3P1O24 | 11.444 | 10 | −161212.01115 | 11.1352 11.7563 | 1.494 | 0.0645 |
| Our DFT code | r2scan | 500 | Cu18Ta1V1As3P1O24 | 11.444 | 42 | −161212.01139 | 11.1352 11.7563 | 1.494 | 0.0644 |
| Our DFT code | r2scan | 500 | Cu18Ta1V1As3P1O24 | 11.444 | 26 | −161212.01135 | 11.1352 11.7563 |  |  |
| Our DFT code | r2scan | 500 | Cu18Ta1V1As3P1O24 | 11.444 | 42 | −161212.01139 | 11.1352 11.7563 |  |  |

Its other runs
| Program | Run | Functional | Cutoff or basis | Atoms | k-mesh | Charge | Energy (eV) | Levels round the gap (eV) |
| --- | --- | --- | --- | --- | --- | --- | --- | --- |
| VASP | supercell | pbesol | 300 eV | 96 | one point |  | −581.39941 | 5.376 5.428 6.056 6.128 |
| VASP | supercell | pbesol | 300 eV | 96 | one point | -1 | −577.16463 | 5.424 5.501 6.055 6.146 |
| VASP | supercell | pbesol | 300 eV | 96 | one point | +1 | −587.89872 | 5.248 5.255 5.284 6.032 |
| VASP | supercell | pbesol | 300 eV | 96 | one point | +1 | −587.89979 | 5.244 5.255 5.285 6.033 |
| VASP | supercell | pbesol | 300 eV | 96 | one point | +1 | −587.90528 | 5.246 5.260 5.288 6.031 |
| VASP | supercell | pbesol | 300 eV | 96 | one point |  | −582.61869 | 5.284 5.313 6.041 6.133; 5.329 5.347 5.411 6.056 |
| VASP | supercell | pbesol | 300 eV | 96 | one point |  | −582.61846 | 5.284 5.313 6.041 6.132; 5.329 5.346 5.411 6.056 |
| VASP | supercell | r2scan+rvv10 | 420 eV | 96 | one point |  | −991.55433 | 5.109 5.156 6.074 6.119 |
| VASP | supercell | r2scan+rvv10 | 420 eV | 96 | one point | -1 | −987.25244 | 5.184 5.259 6.072 6.130 |
| VASP | supercell | r2scan+rvv10 | 420 eV | 96 | one point | +1 | −997.44958 | 4.977 4.989 5.016 6.046 |
| VASP | supercell | r2scan+rvv10 | 420 eV | 96 | one point |  | −992.47818 | 5.013 5.054 6.058 6.122; 5.085 5.114 5.189 6.075 |
| VASP | supercell distorted for a carrier | pbesol | 300 eV | 96 | one point | -1 | −577.13289 | 5.460 5.554 6.062 6.150 |
| VASP | supercell distorted for a carrier | pbesol | 300 eV | 96 | one point | -1 | −576.02657 | 5.427 5.522 6.024 6.121 |
| VASP | supercell distorted for a carrier | pbesol | 300 eV | 96 | one point | -1 | −577.05394 | 5.486 5.577 6.059 6.144 |
| VASP | supercell distorted for a carrier | pbesol | 300 eV | 96 | one point | -1 | −577.12611 | 5.479 5.572 6.060 6.146 |
| VASP | supercell distorted for a carrier | r2scan+rvv10 | 420 eV | 96 | one point | -1 | −987.16749 | 5.274 5.396 6.065 6.134 |
| VASP | supercell | pbesol | 300 eV | 96 | one point | -1 | −577.16759 | 5.423 5.502 6.054 6.146 |
| VASP | supercell | hse06 | 420 eV | 96 | one point |  | −663.95151 | 4.297 4.348 6.162 6.335; 4.335 4.473 4.930 6.170 |
| VASP | supercell | hse06 | 420 eV | 96 | one point | -1 | −659.24172 | 4.324 4.452 6.255 6.274 |
| VASP | supercell | hse06 | 420 eV | 96 | one point |  | −663.75741 | 4.264 4.266 6.249 6.267 |
